# A search for the full decomposition for F1-1: Zr2Ti2Mn3Fe2Sn3F44

Its self-consistent runs, the preliminary ones and those for corrections included. Energies and band edges depend on the cutoff and k-points, and different programs and functionals share no zero
| Program | Functional | Cutoff (eV) | Cell | Å³/atom | k-points | Energy (eV) | Pressure (GPa) | Largest force (eV/Å) |
| --- | --- | --- | --- | --- | --- | --- | --- | --- |
| VASP | r2scan+rvv10 (spin) | 500 | Fe2F6 | 12.283 | 13 | −67.98417 |  | 0.0476 |
| VASP | r2scan+rvv10 (spin) | 600 | Fe2F6 | 11.911 | 10 | −68.11831 | 0.005 | 0.0015 |
| VASP | r2scan+rvv10 | 500 | Fe2F6 | 11.911 | 13 | −63.11459 |  | 0.6671 |
| VASP | r2scan+rvv10 (spin) | 500 | Fe2F6 | 11.911 | 13 | −67.98837 |  | 0.0111 |
| VASP | r2scan+rvv10 (spin) | 500 | Fe2F6 | 11.911 | 13 | −68.33049 |  | 0.1165 |
| VASP | r2scan+rvv10 (spin) | 500 | Fe4F12 | 11.911 | 16 | −136.20749 |  | 0.1382 |
| VASP | r2scan+rvv10 (spin) | 500 | Fe4F12 | 11.911 | 8 | −136.34134 |  | 0.2081 |
| VASP | r2scan+rvv10 (spin) | 500 | Fe4F12 | 11.911 | 16 | −136.43503 |  | 0.1391 |
| VASP | r2scan+rvv10 (spin) | 600 | Fe2F6 | 11.923 | 10 | −68.47519 | −0.068 | 0.0034 |
| VASP | r2scan+rvv10 (spin) | 500 | Mn4F16 | 12.759 | 8 | −160.50794 |  | 0.4167 |
| VASP | r2scan+rvv10 (spin) | 600 | Mn4F16 | 11.637 | 6 | −160.60098 | −0.051 | 0.0156 |
| VASP | r2scan+rvv10 | 500 | Mn4F16 | 11.637 | 8 | −150.71328 |  | 0.6229 |
| VASP | r2scan+rvv10 (spin) | 500 | Mn4F16 | 11.637 | 8 | −160.61194 |  | 0.0426 |
| VASP | r2scan+rvv10 (spin) | 500 | Mn4F16 | 11.637 | 10 | −160.62409 |  | 0.0873 |
| VASP | r2scan+rvv10 (spin) | 500 | Mn4F16 | 11.637 | 8 | −160.61046 |  | 0.0363 |
| VASP | r2scan+rvv10 (spin) | 500 | Mn8F32 | 11.637 | 7 | −321.16904 |  | 0.0856 |
| VASP | r2scan+rvv10 (spin) | 500 | Mn4F16 | 11.637 | 11 | −160.61376 |  | 0.0424 |
| VASP | r2scan+rvv10 (spin) | 600 | Mn4F16 | 11.637 | 27 | −160.61210 | −0.061 | 0.0689 |
| VASP | r2scan+rvv10 (spin) | 500 | Mn2F6 | 13.668 | 17 | −71.84267 |  | 0.0373 |
| VASP | r2scan+rvv10 (spin) | 600 | Mn2F6 | 12.461 | 24 | −71.87820 | −0.060 | 0.0074 |
| VASP | r2scan+rvv10 (spin) | 600 | Mn2F6 | 12.377 | 23 | −71.89518 | 0.064 | 0.0066 |
| VASP | r2scan+rvv10 (spin) | 600 | Mn2F6 | 12.377 | 68 | −71.89193 | 0.130 | 0.0760 |
| VASP | r2scan+rvv10 (spin) | 500 | Mn2F6 | 12.377 | 44 | −71.59197 |  | 1.0385 |
| VASP | r2scan+rvv10 (spin) | 500 | Mn2F6 | 12.377 | 44 | −71.88861 |  | 0.0784 |
| VASP | r2scan+rvv10 (spin) | 500 | Mn4F12 | 12.377 | 26 | −143.61460 |  | 0.4205 |
| VASP | r2scan+rvv10 (spin) | 500 | Mn4F12 | 12.377 | 26 | −143.24393 |  | 0.8805 |
| VASP | r2scan+rvv10 (spin) | 500 | Mn4F12 | 12.377 | 25 | −143.51752 |  | 0.4931 |
| VASP | r2scan+rvv10 (spin) | 500 | Mn2F6 | 12.377 | 46 | −71.87882 |  | 0.0547 |
| VASP | r2scan+rvv10 (spin) | 500 | Mn4F12 | 12.377 | 25 | −143.52435 |  | 0.5323 |
| VASP | r2scan+rvv10 (spin) | 500 | Mn2F6 | 12.377 | 46 | −71.88487 |  | 0.0517 |
| VASP | r2scan+rvv10 (spin) | 600 | Mn2F6 | 11.724 | 17 | −71.80484 | −0.011 | 0.0030 |
| VASP | r2scan+rvv10 (spin) | 600 | Mn2F6 | 12.377 | 150 | −71.89307 | 0.135 | 0.0315 |
| VASP | r2scan+rvv10 (spin) | 500 | Sn1F4 | 13.964 | 12 | −48.78320 |  | 0.0914 |
| VASP | r2scan+rvv10 | 600 | Sn1F4 | 12.741 | 12 | −48.84152 | 0.053 | 0.0199 |
| VASP | r2scan+rvv10 | 600 | Sn1F4 | 12.714 | 12 | −48.84157 | 0.002 | 0.0003 |
| VASP | r2scan+rvv10 | 600 | Sn1F4 | 12.714 | 38 | −48.84040 | −0.134 | 0.0017 |
| VASP | r2scan+rvv10 (spin) | 500 | Ti2F8 | 12.871 | 9 | −88.83157 |  | 0.1337 |
| VASP | r2scan+rvv10 | 600 | Ti2F8 | 12.195 | 9 | −88.89187 | 0.122 | 0.0317 |
| VASP | r2scan+rvv10 | 600 | Ti2F8 | 12.195 | 30 | −88.89255 | 0.163 | 0.0321 |
| VASP | r2scan+rvv10 (spin) | 500 | Zr4F16 | 12.027 | 11 | −224.07133 |  | 0.0439 |
| VASP | r2scan+rvv10 | 600 | Zr4F16 | 11.858 | 6 | −224.08646 | −0.092 | 0.0165 |
| VASP | r2scan+rvv10 | 600 | Zr4F16 | 11.858 | 32 | −224.08628 | −0.094 | 0.0166 |
| VASP | r2scan+rvv10 (spin) | 500 | Ti2Fe4 | 13.262 | 8 | −91.83377 |  | 0.0000 |
| VASP | r2scan+rvv10 (spin) | 600 | Ti2Fe4 | 13.110 | 10 | −92.15633 | −0.289 | 0.0000 |
| VASP | r2scan+rvv10 | 500 | Ti2Fe4 | 13.110 | 20 | −89.17982 |  | 0.0000 |
| VASP | r2scan+rvv10 (spin) | 500 | Ti2Fe4 | 13.110 | 20 | −91.82943 |  | 0.0000 |
| VASP | r2scan+rvv10 (spin) | 500 | Ti2Fe4 | 13.110 | 40 | −90.22842 |  | 0.0005 |
| VASP | r2scan+rvv10 (spin) | 500 | Ti4Fe8 | 13.110 | 67 | −180.24545 |  | 0.1510 |
| VASP | r2scan+rvv10 (spin) | 500 | Ti2Fe4 | 13.110 | 22 | −91.82248 |  | 0.0000 |
| VASP | r2scan+rvv10 (spin) | 500 | Ti2Fe4 | 13.110 | 20 | −91.82943 |  | 0.0002 |
| VASP | r2scan+rvv10 (spin) | 600 | Ti2Fe4 | 13.110 | 29 | −92.12177 | −0.244 | 0.0000 |
| VASP | r2scan+rvv10 (spin) | 500 | Ti1Mn2Sn1 | 16.417 | 8 | −72.25425 |  | 0.0000 |
| VASP | r2scan+rvv10 (spin) | 600 | Ti1Mn2Sn1 | 16.091 | 10 | −72.35544 | −0.052 | 0.0000 |
| VASP | r2scan+rvv10 (spin) | 500 | Ti1Mn2Sn1 | 16.091 | 20 | −72.30445 |  | 0.0000 |
| VASP | r2scan+rvv10 (spin) | 500 | Ti2Mn4Sn2 | 16.091 | 32 | −143.47891 |  | 0.0033 |
| VASP | r2scan+rvv10 (spin) | 500 | Ti1Mn2Sn1 | 16.091 | 22 | −72.30314 |  | 0.0000 |
| VASP | r2scan+rvv10 (spin) | 500 | Ti2Mn4Sn2 | 16.091 | 50 | −143.76186 |  | 0.0010 |
| VASP | r2scan+rvv10 (spin) | 600 | Ti1Mn2Sn1 | 16.091 | 72 | −72.34089 | −0.197 | 0.0000 |
| VASP | r2scan+rvv10 (spin) | 500 | Zr3Mn3Sn3 | 20.203 | 9 | −198.10223 |  | 0.0469 |
| VASP | r2scan+rvv10 (spin) | 600 | Zr3Mn3Sn3 | 20.010 | 12 | −198.21335 | 0.074 | 0.0196 |
| VASP | r2scan+rvv10 (spin) | 500 | Zr3Mn3Sn3 | 20.010 | 25 | −198.11001 |  | 0.0198 |
| VASP | r2scan+rvv10 (spin) | 500 | Zr3Mn3Sn3 | 20.010 | 25 | −198.11001 |  | 0.0204 |
| VASP | r2scan+rvv10 (spin) | 500 | Zr3Mn3Sn3 | 20.010 | 45 | −197.41112 |  | 0.2422 |
| VASP | r2scan+rvv10 (spin) | 500 | Zr6Mn6Sn6 | 20.010 | 15 | −394.67179 |  | 0.1646 |
| VASP | r2scan+rvv10 (spin) | 500 | Zr6Mn6Sn6 | 20.010 | 40 | −395.51094 |  | 0.2637 |
| VASP | r2scan+rvv10 (spin) | 500 | Zr3Mn3Sn3 | 20.010 | 35 | −198.10994 |  | 0.0229 |
| VASP | r2scan+rvv10 (spin) | 600 | Zr3Mn3Sn3 | 20.010 | 42 | −198.21785 | 0.143 | 0.0284 |
| VASP | r2scan+rvv10 (spin) | 500 | Zr4Ti6Sn8 | 20.669 | 8 | −390.78197 |  | 0.0841 |
| VASP | r2scan+rvv10 (spin) | 600 | Zr4Ti6Sn8 | 20.478 | 10 | −390.96359 | 0.034 | 0.0052 |
| VASP | r2scan+rvv10 | 500 | Zr4Ti6Sn8 | 20.478 | 26 | −390.81901 |  | 0.0485 |
| VASP | r2scan+rvv10 (spin) | 500 | Zr4Ti6Sn8 | 20.478 | 26 | −390.81900 |  | 0.0474 |
| VASP | r2scan+rvv10 (spin) | 500 | Zr4Ti6Sn8 | 20.478 | 26 | −390.81895 |  | 0.0471 |
| VASP | r2scan+rvv10 (spin) | 600 | Zr4Ti6Sn8 | 20.478 | 48 | −391.01841 | 0.072 | 0.0366 |
| VASP | r2scan+rvv10 (spin) | 600 | Zr4Ti6Sn8 | 20.478 | 48 | −391.01834 | −0.140 | 0.0400 |
